# A shear to the peak of the stress for F1-1: Zn3Ga8Co

Its self-consistent runs, the preliminary ones and those for corrections included. Energies and band edges depend on the cutoff and k-points, and different programs and functionals share no zero
| Program | Functional | Cutoff (eV) | Cell | Å³/atom | k-points | Energy (eV) | Pressure (GPa) | Largest force (eV/Å) |
| --- | --- | --- | --- | --- | --- | --- | --- | --- |
| Our DFT code | r2scan+rvv10 | 500 | Co1Zn3Ga8 | 15.728 | 27 | −45417.56017 | −0.004 | 0.0006 |
| Our DFT code | r2scan+rvv10 | 500 | Co1Zn3Ga8 | 15.728 | 59 | −45417.54694 | 0.011 | 0.0216 |
| Our DFT code | r2scan+rvv10 | 500 | Co1Zn3Ga8 | 15.741 | 59 | −45417.54830 | 0.009 | 0.0091 |
| Our DFT code | r2scan+rvv10 | 500 | Co1Zn3Ga8 | 15.741 | 112 | −45417.54196 | 0.014 | 0.0019 |
| Our DFT code | r2scan+rvv10 | 500 | Co1Zn3Ga8 | 15.898 | 112 | −45417.53342 | −0.803 | 0.0014 |
| Our DFT code | r2scan+rvv10 | 500 | Co1Zn3Ga8 | 15.898 | 112 | −45417.53428 | −0.796 | 0.0013 |
| Our DFT code | r2scan+rvv10 | 500 | Co1Zn3Ga8 | 15.898 | 112 | −45417.53314 | −0.935 | 0.0009 |
| Our DFT code | r2scan+rvv10 | 500 | Co1Zn3Ga8 | 15.745 | 112 | −45417.54197 | −0.002 | 0.0012 |
| Our DFT code | r2scan+rvv10 | 500 | Co1Zn3Ga8 | 15.745 | 112 | −45417.54197 | −0.001 | 0.0010 |
| Our DFT code | r2scan+rvv10 | 500 | Co1Zn3Ga8 | 15.756 | 112 | −45417.50570 | 0.021 | 0.0007 |
| Our DFT code | r2scan+rvv10 | 500 | Co1Zn3Ga8 | 15.765 | 112 | −45417.50651 | 0.012 | 0.0026 |
| Our DFT code | r2scan+rvv10 | 500 | Co1Zn3Ga8 | 15.767 | 112 | −45417.50651 | −0.001 | 0.0024 |
| Our DFT code | r2scan+rvv10 | 500 | Co1Zn3Ga8 | 15.796 | 112 | −45417.40786 | 0.114 | 0.0007 |
| Our DFT code | r2scan+rvv10 | 500 | Co1Zn3Ga8 | 15.814 | 112 | −45417.40768 | −0.006 | 0.0020 |
| Our DFT code | r2scan+rvv10 | 500 | Co1Zn3Ga8 | 15.816 | 112 | −45417.40781 | −0.006 | 0.0018 |
| Our DFT code | r2scan+rvv10 | 500 | Co1Zn3Ga8 | 15.863 | 112 | −45417.22931 | 0.113 | 0.0008 |
| Our DFT code | r2scan+rvv10 | 500 | Co1Zn3Ga8 | 15.872 | 112 | −45417.23064 | 0.022 | 0.0012 |
| Our DFT code | r2scan+rvv10 | 500 | Co1Zn3Ga8 | 15.874 | 112 | −45417.23061 | 0.003 | 0.0019 |
| Our DFT code | r2scan+rvv10 | 500 | Co1Zn3Ga8 | 15.932 | 112 | −45416.99197 | 0.171 | 0.0043 |
| Our DFT code | r2scan+rvv10 | 500 | Co1Zn3Ga8 | 15.956 | 112 | −45416.99649 | 0.045 | 0.0047 |
| Our DFT code | r2scan+rvv10 | 500 | Co1Zn3Ga8 | 15.966 | 112 | −45416.99807 | −0.007 | 0.0101 |
| Our DFT code | r2scan+rvv10 | 500 | Co1Zn3Ga8 | 16.058 | 112 | −45416.73042 | 0.205 | 0.0066 |
| Our DFT code | r2scan+rvv10 | 500 | Co1Zn3Ga8 | 16.094 | 112 | −45416.73514 | 0.021 | 0.0068 |
| Our DFT code | r2scan+rvv10 | 500 | Co1Zn3Ga8 | 16.223 | 112 | −45416.47284 | 0.348 | 0.0098 |
| Our DFT code | r2scan+rvv10 | 500 | Co1Zn3Ga8 | 16.287 | 112 | −45416.47359 | 0.095 | 0.0070 |
| Our DFT code | r2scan+rvv10 | 500 | Co1Zn3Ga8 | 16.322 | 112 | −45416.47074 | 0.005 | 0.0067 |
| Our DFT code | r2scan+rvv10 | 500 | Co1Zn3Ga8 | 16.030 | 112 | −45416.86767 | −0.024 | 0.0067 |
| Our DFT code | r2scan+rvv10 | 500 | Co1Zn3Ga8 | 16.026 | 112 | −45416.86807 | 0.000 | 0.0075 |
| Our DFT code | r2scan+rvv10 | 500 | Co1Zn3Ga8 | 16.208 | 112 | −45416.60094 | −0.061 | 0.0056 |
| Our DFT code | r2scan+rvv10 | 500 | Co1Zn3Ga8 | 16.197 | 112 | −45416.60288 | −0.010 | 0.0044 |
| Our DFT code | r2scan+rvv10 | 500 | Co1Zn3Ga8 | 16.195 | 112 | −45416.60350 | 0.001 | 0.0062 |
| Our DFT code | r2scan+rvv10 | 500 | Co1Zn3Ga8 | 15.996 | 112 | −45416.93391 | −0.020 | 0.0062 |
| Our DFT code | r2scan+rvv10 | 500 | Co1Zn3Ga8 | 15.993 | 112 | −45416.93404 | 0.000 | 0.0067 |
